# Phonons of CaBr2O in DFT: Ca2GaBr3O10

Calculated with VASP (r²SCAN+rVV10) and phonopy.

## The displacements

| Run | Atom | Displacement (Å) | Energy above the undisplaced cell (meV) | Restoring force over displacement (eV/Å²) | Electronic steps |
| --- | --- | --- | --- | --- | --- |
| 1 | O 1 | 0.0151 −0.0132 0.0001 | 2.50 | 5.991 | 12 |
| 2 | O 1 | 0.0124 0.0087 −0.0131 | 3.07 | 8.616 | 13 |
| 3 | O 1 | 0.0024 0.0157 0.0122 | 2.66 | 9.373 | 14 |
| 4 | Ca 13 | 0.0151 −0.0132 0.0001 | 2.68 | 8.300 | 11 |
| 5 | Ca 13 | 0.0124 0.0087 −0.0131 | 2.44 | 6.725 | 13 |
| 6 | Ca 13 | 0.0024 0.0157 0.0122 | 2.37 | 6.146 | 13 |
| 7 | Br 25 | 0.0151 −0.0132 0.0001 | 1.69 | 2.793 | 12 |
| 8 | Br 25 | 0.0124 0.0087 −0.0131 | 2.21 | 5.219 | 13 |
| 9 | Br 25 | 0.0024 0.0157 0.0122 | 2.67 | 7.105 | 14 |
| 10 | Br 37 | 0.0151 −0.0132 0.0001 | 1.46 | 2.798 | 13 |
| 11 | Br 37 | 0.0124 0.0087 −0.0131 | 1.69 | 3.116 | 14 |
| 12 | Br 37 | 0.0024 0.0157 0.0122 | 1.55 | 3.568 | 14 |
| 13 | O 1 | −0.0151 0.0132 −0.0001 | 2.05 | 6.220 | 14 |
| 14 | O 1 | −0.0124 −0.0087 0.0131 | 2.52 | 8.804 | 13 |
| 15 | O 1 | −0.0024 −0.0157 −0.0122 | 3.21 | 9.444 | 13 |
| 16 | Ca 13 | −0.0151 0.0132 −0.0001 | 2.69 | 8.049 | 12 |
| 17 | Ca 13 | −0.0124 −0.0087 0.0131 | 2.36 | 6.776 | 14 |
| 18 | Ca 13 | −0.0024 −0.0157 −0.0122 | 2.19 | 6.132 | 11 |
| 19 | Br 25 | −0.0151 0.0132 −0.0001 | 1.51 | 2.685 | 14 |
| 20 | Br 25 | −0.0124 −0.0087 0.0131 | 1.98 | 5.205 | 14 |
| 21 | Br 25 | −0.0024 −0.0157 −0.0122 | 2.32 | 7.300 | 13 |
| 22 | Br 37 | −0.0151 0.0132 −0.0001 | 1.77 | 2.811 | 13 |
| 23 | Br 37 | −0.0124 −0.0087 0.0131 | 1.68 | 3.192 | 14 |
| 24 | Br 37 | −0.0024 −0.0157 −0.0122 | 1.97 | 3.493 | 14 |

Beyond their steps' own cost, the displaced supercells lie about 1.1 meV above the undisplaced one, or 0.022 meV/atom. The energies that are counted from it include that offset.

## The run that the report quotes

```
DAV:   7    -0.606688735646E+03   -0.17508E-03   -0.38139E-03   680   0.228E-01    0.178E-01
DAV:   8    -0.606688794426E+03   -0.58780E-04   -0.26548E-04   712   0.697E-02    0.104E-01
DAV:   9    -0.606688839199E+03   -0.44773E-04   -0.84166E-04   752   0.129E-01    0.110E-01
DAV:  10    -0.606688759091E+03    0.80108E-04   -0.12654E-04   776   0.640E-02    0.530E-02
DAV:  11    -0.606688745855E+03    0.13236E-04   -0.48541E-05   704   0.231E-02    0.218E-02
DAV:  12    -0.606688740939E+03    0.49158E-05   -0.12636E-05   600   0.158E-02    0.613E-03
DAV:  13    -0.606688742023E+03   -0.10843E-05   -0.32978E-06   384   0.906E-03
   1 F= -.60668874E+03 E0= -.60668874E+03  d E =-.449148E-19
```

```
  FREE ENERGIE OF THE ION-ELECTRON SYSTEM (eV)
  ---------------------------------------------------
  free  energy   TOTEN  =      -606.68874202 eV

  energy  without entropy=     -606.68874202  energy(sigma->0) =     -606.68874202
 POSITION                                       TOTAL-FORCE (eV/Angst)
 -----------------------------------------------------------------------------------
      3.72339      5.09886      2.66273         0.063981      0.069959      0.229128
      7.69988      5.12200      2.69180        -0.014778      0.007336      0.018703
     11.67402      5.12948      2.70864        -0.010156      0.003707      0.014041
      6.38726      2.90067     -4.44672        -0.009901      0.005404      0.014475
     10.36140      2.90815     -4.42987        -0.011631      0.006168      0.011508
      7.63920     -1.79240      2.69762        -0.006914      0.007896      0.016258
      8.31803      8.73672     -2.63606         0.010827     -0.000218     -0.015335
      5.59583      4.03617      4.49143         0.007966      0.001994     -0.021417
      9.56997      4.04365      4.50828         0.009661     -0.006902     -0.016638
      4.28321      1.81484     -2.64709         0.009804     -0.007398     -0.016201
      8.25735      1.82232     -2.63024         0.010277     -0.005019     -0.015270
     12.23149      1.82980     -2.61340         0.011079     -0.005123     -0.014492
      1.71718      6.07037      3.35964         0.009588     -0.019757     -0.013286
      5.69132      6.07785      3.37648        -0.029357     -0.027689     -0.015554
      9.66546      6.08533      3.39333         0.003775     -0.000445      0.001113
      4.37870      3.85652     -3.76203        -0.005729     -0.000839      0.001486
      8.35284      3.86400     -3.74519        -0.002576     -0.002258     -0.000484
     12.32698      3.87148     -3.72834        -0.002373     -0.002577     -0.001634
      3.63025      3.07284      3.78990         0.000072     -0.021145      0.008486
      7.60439      3.08032      3.80675         0.001537      0.003397      0.001097
     11.57853      3.08780      3.82359         0.001507      0.008526      0.001562
      6.29177      0.85899     -3.33177         0.002884      0.004732      0.002334
     10.26591      0.86647     -3.31492         0.001747     -0.002557      0.003738
     14.24005      0.87395     -3.29808         0.001900      0.002010      0.001136
      8.79893      8.71857     -0.82794        -0.011036     -0.005969     -0.002580
      6.07673      4.01803      6.29955        -0.010713     -0.005428     -0.002241
      8.67758     -5.11022     -0.81630        -0.010340     -0.006574     -0.004450
      4.76412      1.79670     -0.83897        -0.010330     -0.006325     -0.005013
      8.73826      1.80418     -0.82212        -0.011540     -0.006085     -0.006479
     12.71239      1.81166     -0.80528        -0.011284     -0.006054     -0.007278
      3.24484      5.13266      0.86683        -0.035721      0.000497     -0.163633
      7.21898      5.14014      0.88368         0.008575      0.006548      0.003680
     11.19311      5.14762      0.90052         0.010737      0.005772      0.005214
      7.27965     12.05454      0.87785         0.011126      0.005908      0.006026
      9.88050      2.92629     -6.23799         0.013107      0.005309      0.010602
      7.15830     -1.77426      0.88950         0.010697      0.006198      0.005921
      1.63588      1.75457      1.99874         0.011601      0.002009      0.012252
      5.61002      1.76205      2.01559         0.013924      0.000061      0.012478
      9.58416      1.76953      2.03243         0.013176      0.000408      0.014671
      5.67070      8.67645      2.00977         0.011096     -0.001203      0.014163
      9.64484      8.68393      2.02661         0.010792      0.002849      0.010726
     12.24568     -0.44432     -5.08924         0.012827      0.002386      0.010988
      3.71155      7.38864      5.15079        -0.013160     -0.009756     -0.024505
      6.31239     -1.73961     -1.96505        -0.015457     -0.003564     -0.014257
     10.28653     -1.73213     -1.94821        -0.017445      0.002413     -0.032041
      6.37307      5.17479     -1.97088        -0.011308     -0.001606     -0.012554
     10.34721      5.18227     -1.95403        -0.012184     -0.004150     -0.012279
     14.32135      5.18975     -1.93719        -0.010329     -0.002846     -0.014166
 -----------------------------------------------------------------------------------
    total drift:                                0.000374     -0.000041     -0.000042
```

## Frequencies at the wave vectors that the supercell holds, in THz

(0.167, 0.333, −0.333): 1.22 1.56 1.69 1.87 2.12 2.28 2.48 2.53 2.85 3.09 3.40 3.58 4.31 4.62 4.84 5.67 6.61 7.94 8.53 9.98 10.47 11.49 17.65 18.63

(0.333, −0.333, 0.333): 1.48 1.91 1.95 2.13 2.27 2.56 2.73 2.93 3.07 3.12 3.40 3.58 4.38 4.58 5.08 5.13 7.51 8.10 8.65 9.46 10.25 11.48 17.66 18.51

(0.500, 0.000, 0.000): 1.59 1.71 2.09 2.26 2.64 2.69 2.83 2.90 2.98 3.21 3.65 3.69 4.51 4.79 4.99 5.09 7.85 8.10 8.98 9.19 10.21 11.57 17.55 18.10

Further known sources of error: the phonons' missing dipole–dipole term.
